# A pull to the peak of the stress for S420: KV12Ag2Au9O36

Its self-consistent runs, the preliminary ones and those for corrections included. Energies and band edges depend on the program, functional, cutoff and k-points. A gap that is reported also takes in k-points off these meshes
| Program | Functional | Cutoff (eV) | Cell | Å³/atom | k-points | Energy (eV) | Band edges on its mesh (eV) | Pressure (GPa) | Largest force (eV/Å) |
| --- | --- | --- | --- | --- | --- | --- | --- | --- | --- |
| Our DFT code | r2scan+rvv10 | 500 | K1Ag2Au9V12O36 | 15.270 | 7 | −190657.42128 | 6.8058 8.1395 | −0.001 | 0.0053 |
| Our DFT code | r2scan+rvv10 | 500 | K1Ag2Au9V12O36 | 15.270 | 31 | −190657.42114 | 6.8105 8.1435 | −0.001 | 0.0052 |
| Our DFT code | r2scan+rvv10 | 500 | K1Ag2Au9V12O36 | 15.336 | 10 | −190657.41749 | 6.7245 8.0958 | −0.060 | 0.0011 |
| Our DFT code | r2scan+rvv10 | 500 | K1Ag2Au9V12O36 | 15.490 | 10 | −190657.39836 | 6.5753 7.9628 | −0.494 | 0.0023 |
| Our DFT code | r2scan+rvv10 | 500 | K1Ag2Au9V12O36 | 15.490 | 10 | −190657.39666 | 6.5893 7.9512 | −0.497 | 0.0018 |
| Our DFT code | r2scan+rvv10 | 500 | K1Ag2Au9V12O36 | 15.335 | 10 | −190657.39986 | 6.7382 8.0792 | −0.085 | 0.0016 |
| Our DFT code | r2scan+rvv10 | 500 | K1Ag2Au9V12O36 | 15.335 | 10 | −190657.41294 | 6.7225 8.0978 | −0.055 | 0.0022 |
| Our DFT code | r2scan+rvv10 | 500 | K1Ag2Au9V12O36 | 15.335 | 10 | −190657.41177 | 6.7188 8.0982 | −0.065 | 0.0011 |
| Our DFT code | r2scan+rvv10 | 500 | K1Ag2Au9V12O36 | 15.331 | 10 | −190657.41755 | 6.7291 8.1009 | −0.045 | 0.0016 |
| Our DFT code | r2scan+rvv10 | 500 | K1Ag2Au9V12O36 | 15.504 | 10 | −190657.35514 | 6.5347 7.9611 | −0.163 | 0.0006 |
| Our DFT code | r2scan+rvv10 | 500 | K1Ag2Au9V12O36 | 15.519 | 10 | −190657.35541 | 6.5174 7.9470 | −0.206 | 0.0012 |
| Our DFT code | r2scan+rvv10 | 500 | K1Ag2Au9V12O36 | 15.751 | 10 | −190657.13820 | 6.3336 7.7606 | −0.362 | 0.0012 |
| Our DFT code | r2scan+rvv10 | 500 | K1Ag2Au9V12O36 | 15.781 | 10 | −190657.13960 | 6.3037 7.7322 | −0.442 | 0.0008 |
| Our DFT code | r2scan+rvv10 | 500 | K1Ag2Au9V12O36 | 16.020 | 10 | −190656.76556 | 6.1290 7.5348 | −0.568 | 0.0010 |
| Our DFT code | r2scan+rvv10 | 500 | K1Ag2Au9V12O36 | 16.061 | 10 | −190656.77059 | 6.0906 7.4970 | −0.689 | 0.0020 |
| Our DFT code | r2scan+rvv10 | 500 | K1Ag2Au9V12O36 | 16.055 | 10 | −190656.77090 | 6.0967 7.5015 | −0.678 | 0.0018 |
| Our DFT code | r2scan+rvv10 | 500 | K1Ag2Au9V12O36 | 16.297 | 10 | −190656.30328 | 5.9242 7.2932 | −0.799 | 0.0007 |
| Our DFT code | r2scan+rvv10 | 500 | K1Ag2Au9V12O36 | 16.297 | 10 | −190656.30799 | 5.9315 7.2895 | −0.788 | 0.0020 |
| Our DFT code | r2scan+rvv10 | 500 | K1Ag2Au9V12O36 | 16.288 | 10 | −190656.30869 | 5.9419 7.2965 | −0.768 | 0.0013 |
| Our DFT code | r2scan+rvv10 | 500 | K1Ag2Au9V12O36 | 16.489 | 10 | −190655.79241 | 5.7968 7.1442 | −0.681 | 0.0011 |
| Our DFT code | r2scan+rvv10 | 500 | K1Ag2Au9V12O36 | 16.586 | 10 | −190655.79757 | 5.7233 7.0648 | −0.837 | 0.0016 |
| Our DFT code | r2scan+rvv10 | 500 | K1Ag2Au9V12O36 | 16.595 | 10 | −190655.79880 | 5.7164 7.0598 | −0.840 | 0.0006 |
| Our DFT code | r2scan+rvv10 | 500 | K1Ag2Au9V12O36 | 16.882 | 10 | −190655.26645 | 5.4967 6.8484 | −0.835 | 0.0012 |
| Our DFT code | r2scan+rvv10 | 500 | K1Ag2Au9V12O36 | 16.911 | 10 | −190655.26642 | 5.4741 6.8263 | −0.874 | 0.0007 |
| Our DFT code | r2scan+rvv10 | 500 | K1Ag2Au9V12O36 | 17.209 | 10 | −190654.72509 | 5.2351 6.6229 | −0.881 | 0.0012 |
| Our DFT code | r2scan+rvv10 | 500 | K1Ag2Au9V12O36 | 17.228 | 10 | −190654.72447 | 5.2222 6.6081 | −0.907 | 0.0009 |
| Our DFT code | r2scan+rvv10 | 500 | K1Ag2Au9V12O36 | 17.529 | 10 | −190654.19064 | 4.9791 6.4198 | −0.929 | 0.0014 |
| Our DFT code | r2scan+rvv10 | 500 | K1Ag2Au9V12O36 | 17.490 | 10 | −190654.19321 | 5.0051 6.4382 | −0.932 | 0.0015 |
| Our DFT code | r2scan+rvv10 | 500 | K1Ag2Au9V12O36 | 17.345 | 10 | −190654.23440 | 5.0884 6.4642 | −1.020 | 0.0012 |
| Our DFT code | r2scan+rvv10 | 500 | K1Ag2Au9V12O36 | 17.033 | 10 | −190654.26068 | 5.3009 6.6618 | −0.674 | 0.0017 |
| Our DFT code | r2scan+rvv10 | 500 | K1Ag2Au9V12O36 | 16.902 | 10 | −190654.47449 | 5.4025 6.7326 | −0.543 | 0.0017 |
| Our DFT code | r2scan+rvv10 | 500 | K1Ag2Au9V12O36 | 16.733 | 10 | −190654.48980 | 5.5697 6.8573 | −0.254 | 0.0016 |
| Our DFT code | r2scan+rvv10 | 500 | K1Ag2Au9V12O36 | 16.895 | 10 | −190654.56869 | 5.4425 6.7248 | −0.560 | 0.0011 |
| Our DFT code | r2scan+rvv10 | 500 | K1Ag2Au9V12O36 | 16.827 | 10 | −190654.57935 | 5.5027 6.7724 | −0.502 | 0.0008 |
| Our DFT code | r2scan+rvv10 | 500 | K1Ag2Au9V12O36 | 16.790 | 10 | −190654.58002 | 5.5343 6.7985 | −0.444 | 0.0013 |
| Our DFT code | r2scan+rvv10 | 500 | K1Ag2Au9V12O36 | 16.784 | 10 | −190654.58007 | 5.5393 6.8027 | −0.434 | 0.0011 |
| Our DFT code | r2scan+rvv10 | 500 | K1Ag2Au9V12O36 | 17.071 | 10 | −190654.99595 | 5.3476 6.7131 | −0.893 | 0.0015 |
| Our DFT code | r2scan+rvv10 | 500 | K1Ag2Au9V12O36 | 17.380 | 10 | −190654.45444 | 5.0986 6.5118 | −0.915 | 0.0022 |
